# Powder patterns and thermal motion: LiErAlPbBr9, polymorph S9

DFT here is VASP in r²SCAN+rVV10.

The nominal charges in LiErAlPbBr9 are Li +1, Er +3, Al +3, Pb +2 and Br -1.

Conventional cell of polymorph S9 at 300 K, from DFT's static cell and the learned potential's expansion by zero-point and thermal motion together
| Space group | a (Å) | b | c | α (°) | β | γ |
| --- | --- | --- | --- | --- | --- | --- |
| P1 | 11.119 | 12.828 | 12.865 | 102.8 | 103.6 | 96.9 |

Its highest X-ray peaks from 2θ = 3.1° to 70°, simulated for a wavelength of 1.5406 Å and lines 0.12° wide, each given by the reflection that adds the most at its top, and how far the learned potential's own cell would shift that
| h k l | d (Å) | 2θ (°) | Peak's height (highest = 100) | Shift in 2θ (°) |
| --- | --- | --- | --- | --- |
| 1 0 0 | 10.626 | 8.31 | 56 | 0.00 |
| 0 1 1 | 7.681 | 11.51 | 93 | 0.07 |
| 0 2 0 | 6.150 | 14.39 | 35 | 0.16 |
| 3 2 −2 | 3.001 | 29.75 | 100 | 0.12 |
| 2 −4 0 | 2.900 | 30.80 | 87 | 0.28 |
| 1 0 4 | 2.718 | 32.93 | 51 | −0.02 |

Mean square displacements in S9 at 300 K, in the learned potential (Å²)
| Li | Al | Br | Er | Pb |
| --- | --- | --- | --- | --- |
| 0.0604 | 0.0309 | 0.0371 | 0.0240 | 0.0302 |

Limits and warnings
Texture, absorption, anomalous scattering and diffuse scattering are left out.
With the force constants interpolated between the supercell's own wave vectors, S9 has imaginary modes down to 0.13i THz, which are left out of any sum that meets them. At q = (−3/17, −1/17, 4/17) in the conventional cell's reciprocal axes, interpolation gives 0.13i THz, and a supercell that holds that wave vector gives 0.23 THz. So that mode is an artefact of the interpolation.
In S9 51% of the rms force at 600 K isn't harmonic, so its values at that temperature and above are rough.
For Li in S9 42% of the rms force isn't harmonic at 100 K, so that element's motion is rough from there.
No separate long-range electric term is added to the phonons, so the splitting of longitudinal from transverse optical modes is missing at Γ and rough near it.
